# A shear to the peak of the stress for F1-1: MgGa2Ge20

Its self-consistent runs, the preliminary ones and those for corrections included. Energies and band edges depend on the cutoff and k-points, and different programs and functionals share no zero
| Program | Functional | Cutoff (eV) | Cell | Å³/atom | k-points | Energy (eV) | Pressure (GPa) | Largest force (eV/Å) |
| --- | --- | --- | --- | --- | --- | --- | --- | --- |
| Our DFT code | r2scan+rvv10 | 500 | Mg1Ga2Ge20 | 22.161 | 14 | −95538.21814 | 0.000 | 0.0037 |
| Our DFT code | r2scan+rvv10 | 500 | Mg1Ga2Ge20 | 22.161 | 24 | −95538.23063 | 0.015 | 0.0088 |
| Our DFT code | r2scan+rvv10 | 500 | Mg1Ga2Ge20 | 22.161 | 43 | −95538.21590 | 0.013 | 0.0006 |
| Our DFT code | r2scan+rvv10 | 500 | Mg1Ga2Ge20 | 22.382 | 43 | −95538.19486 | −0.689 | 0.0021 |
| Our DFT code | r2scan+rvv10 | 500 | Mg1Ga2Ge20 | 22.382 | 43 | −95538.19446 | −0.689 | 0.0007 |
| Our DFT code | r2scan+rvv10 | 500 | Mg1Ga2Ge20 | 22.382 | 43 | −95538.19215 | −0.658 | 0.0010 |
| Our DFT code | r2scan+rvv10 | 500 | Mg1Ga2Ge20 | 22.164 | 43 | −95538.21590 | −0.000 | 0.0011 |
| Our DFT code | r2scan+rvv10 | 500 | Mg1Ga2Ge20 | 22.177 | 43 | −95538.04452 | −0.025 | 0.0008 |
| Our DFT code | r2scan+rvv10 | 500 | Mg1Ga2Ge20 | 22.173 | 43 | −95538.04464 | −0.012 | 0.0003 |
| Our DFT code | r2scan+rvv10 | 500 | Mg1Ga2Ge20 | 22.185 | 43 | −95537.51793 | −0.010 | 0.0008 |
| Our DFT code | r2scan+rvv10 | 500 | Mg1Ga2Ge20 | 22.184 | 43 | −95537.51633 | −0.004 | 0.0012 |
| Our DFT code | r2scan+rvv10 | 500 | Mg1Ga2Ge20 | 22.193 | 43 | −95536.72259 | −0.071 | 0.0031 |
| Our DFT code | r2scan+rvv10 | 500 | Mg1Ga2Ge20 | 22.169 | 43 | −95536.71896 | −0.001 | 0.0109 |
| Our DFT code | r2scan+rvv10 | 500 | Mg1Ga2Ge20 | 22.154 | 43 | −95538.15230 | 0.076 | 0.0022 |
| Our DFT code | r2scan+rvv10 | 500 | Mg1Ga2Ge20 | 22.190 | 43 | −95538.22133 | −0.087 | 0.0097 |
| Our DFT code | r2scan+rvv10 | 500 | Mg1Ga2Ge20 | 22.165 | 43 | −95538.22301 | −0.003 | 0.0016 |
| Our DFT code | r2scan+rvv10 | 500 | Mg1Ga2Ge20 | 22.164 | 43 | −95538.22300 | −0.001 | 0.0028 |
| Our DFT code | r2scan+rvv10 | 500 | Mg1Ga2Ge20 | 22.177 | 43 | −95537.14572 | 0.021 | 0.0019 |
| Our DFT code | r2scan+rvv10 | 500 | Mg1Ga2Ge20 | 22.162 | 43 | −95536.25446 | −0.136 | 0.0048 |
| Our DFT code | r2scan+rvv10 | 500 | Mg1Ga2Ge20 | 22.116 | 43 | −95536.75772 | −0.016 | 0.0103 |
| Our DFT code | r2scan+rvv10 | 500 | Mg1Ga2Ge20 | 22.012 | 43 | −95536.81395 | 0.243 | 0.0043 |
| Our DFT code | r2scan+rvv10 | 500 | Mg1Ga2Ge20 | 22.263 | 43 | −95536.81171 | −0.493 | 0.0058 |
| Our DFT code | r2scan+rvv10 | 500 | Mg1Ga2Ge20 | 22.095 | 43 | −95536.81551 | −0.001 | 0.0037 |
| Our DFT code | r2scan+rvv10 | 500 | Mg1Ga2Ge20 | 22.173 | 43 | −95536.93813 | 0.019 | 0.0086 |
| Our DFT code | r2scan+rvv10 | 500 | Mg1Ga2Ge20 | 22.165 | 43 | −95536.48954 | −0.034 | 0.0025 |
